# A pull to the peak of the stress for S1: BaTi4Ge8

Its self-consistent runs, the preliminary ones and those for corrections included. Energies and band edges depend on the cutoff and k-points, and different programs and functionals share no zero
| Program | Functional | Cutoff (eV) | Cell | Å³/atom | k-points | Energy (eV) | Pressure (GPa) | Largest force (eV/Å) |
| --- | --- | --- | --- | --- | --- | --- | --- | --- |
| Our DFT code | r2scan+rvv10 | 500 | Ba2Ti8Ge16 | 18.458 | 27 | −100793.58243 | −0.006 | 0.0020 |
| Our DFT code | r2scan+rvv10 | 500 | Ba2Ti8Ge16 | 18.458 | 64 | −100793.58715 | −0.003 | 0.0285 |
| Our DFT code | r2scan+rvv10 | 500 | Ba2Ti8Ge16 | 18.538 | 62 | −100793.57735 | −0.212 | 0.0008 |
| Our DFT code | r2scan+rvv10 | 500 | Ba2Ti8Ge16 | 18.750 | 62 | −100793.55710 | −1.258 | 0.0013 |
| Our DFT code | r2scan+rvv10 | 500 | Ba2Ti8Ge16 | 18.693 | 62 | −100793.55831 | −1.053 | 0.0006 |
| Our DFT code | r2scan+rvv10 | 500 | Ba2Ti8Ge16 | 18.579 | 62 | −100793.57812 | −0.428 | 0.0004 |
| Our DFT code | r2scan+rvv10 | 500 | Ba2Ti8Ge16 | 18.938 | 62 | −100793.31388 | −1.388 | 0.0012 |
| Our DFT code | r2scan+rvv10 | 500 | Ba2Ti8Ge16 | 18.961 | 62 | −100793.31450 | −1.498 | 0.0006 |
| Our DFT code | r2scan+rvv10 | 500 | Ba2Ti8Ge16 | 19.455 | 62 | −100792.61822 | −1.760 | 0.0044 |
| Our DFT code | r2scan+rvv10 | 500 | Ba2Ti8Ge16 | 19.560 | 62 | −100792.62518 | −2.126 | 0.0053 |
| Our DFT code | r2scan+rvv10 | 500 | Ba2Ti8Ge16 | 19.573 | 62 | −100792.62525 | −2.188 | 0.0058 |
| Our DFT code | r2scan+rvv10 | 500 | Ba2Ti8Ge16 | 20.176 | 62 | −100791.96339 | −0.617 | 0.0004 |
| Our DFT code | r2scan+rvv10 | 500 | Ba2Ti8Ge16 | 20.362 | 62 | −100791.98496 | −1.151 | 0.0050 |
| Our DFT code | r2scan+rvv10 | 500 | Ba2Ti8Ge16 | 20.414 | 62 | −100791.98608 | −1.293 | 0.0055 |
| Our DFT code | r2scan+rvv10 | 500 | Ba2Ti8Ge16 | 19.268 | 62 | −100792.99994 | −2.100 | 0.0033 |
| Our DFT code | r2scan+rvv10 | 500 | Ba2Ti8Ge16 | 19.246 | 62 | −100793.00018 | −1.988 | 0.0046 |
| Our DFT code | r2scan+rvv10 | 500 | Ba2Ti8Ge16 | 19.875 | 62 | −100792.26006 | −1.536 | 0.0013 |
| Our DFT code | r2scan+rvv10 | 500 | Ba2Ti8Ge16 | 19.955 | 62 | −100792.26408 | −1.774 | 0.0062 |
| Our DFT code | r2scan+rvv10 | 500 | Ba2Ti8Ge16 | 19.975 | 62 | −100792.26422 | −1.869 | 0.0074 |
| Our DFT code | r2scan+rvv10 | 500 | Ba2Ti8Ge16 | 19.409 | 62 | −100792.81635 | −2.174 | 0.0092 |
| Our DFT code | r2scan+rvv10 | 500 | Ba2Ti8Ge16 | 19.774 | 62 | −100792.43740 | −2.090 | 0.0023 |
